# Carrier masses: Rb2Sr2AsN, polymorph S2

The nominal charges in Rb2Sr2AsN are Rb +1, Sr +2, As -3 and N -3.

Band edges (VASP, r²SCAN without spin–orbit coupling; interpolated by BoltzTraP2)
| State | Share that it stands for at 300 K | k-points | Valence top (eV) | Conduction bottom (eV) | Gap (eV) | Fit's miss at held-out points (meV) |
| --- | --- | --- | --- | --- | --- | --- |
| S2 | 1.00 | 127 | 2.292 | 2.548 | 0.257 | 1.9 |

Effective masses at 300 K and a net doping of 10¹⁷ per cm³, in mₑ (BoltzTraP2; the conductivity mass is the harmonic mean of three perpendicular axes; k and [u v w], a lattice direction within 8°, refer to the cell that was run, which may be oblique and unlike the conventional one, and directions in round brackets are Cartesian in its frame; ± is the largest change with a tenth of the k-points left out)
| State | Carriers | Edge's character in the run that relaxed the cell | Edge at k | Valleys there, with spin | Band's width (eV) | Conductivity mass | Lightest | Heaviest | Density-of-states mass |
| --- | --- | --- | --- | --- | --- | --- | --- | --- | --- |
| S2 | holes | N p 64%, As p 15%, Sr d 12% | (0.167, 0, 0) | 4 | 0.19 | 4.78 ± 0.06 | 2.6 along [1 0 0] | over 30 along [0 0 1] | 6.4 |
| S2 | electrons | Rb s 33%, Sr s 15%, N p 14%, As s 12% | (0, 0, 0) | 2 | 1.30 | 0.253 ± 0.002 | 0.21 along (0.00, 0.85, −0.52) | 0.30 along [1 0 0] | 0.24 |

The undoped crystal, with the gap for atoms at rest widened by 0.65 eV, as the dielectric-dependent hybrid of r²SCAN widens it
| State | T (K) | Gap (eV) | N_c (per cm³) | N_v (per cm³) | Carriers of each kind (per cm³) |
| --- | --- | --- | --- | --- | --- |
| S2 | 300 | 0.91 | 3.0×10¹⁸ | 4.1×10²⁰ | 8.6×10¹¹ |
| S2 | 600 | 0.91 | 9.3×10¹⁸ | 1.1×10²¹ | 1.6×10¹⁶ |
| S2 | 900 | 0.91 | 1.9×10¹⁹ | 1.9×10²¹ | 5.5×10¹⁷ |

The doped crystal at 300 K with one time between collisions (none for a conductivity mass over 3, and no Hall factor across an axis with such a mass)
| State | Carriers | Hall factor at 10¹⁷, for a field along the lightest, middle and heaviest axes |
| --- | --- | --- |
| S2 | electrons | 1.01, 1.01, 1.01 |

No mobility from the Boltzmann equation
For holes and electrons: The least direct gap is under 0.5 eV in the r²SCAN+rVV10 run that relaxed the cell, so the lightest mass is probably too small.

The density's run stopped on the change in energy, with its residual still at 0.022, so its levels may not have settled fully,
  which no error bar covers.

Wall time and hardware
VASP, r²SCAN, the density and the bands at 127 k-points, with their fit; 48 atoms; 12208 s on 60 CPUs (Intel Xeon)
BoltzTraP2, four fits of the bands with their transport sums; 48 atoms; 30 s on 4 CPUs (Intel Xeon)
BoltzTraP2, one fit with the sums for the Hall factor; 48 atoms; 29 s on 16 CPUs (Intel Xeon @ 2.80GHz)
